# A search for hops corrected by DFT for S4: Sn2B2OF8

Its self-consistent runs
| Program | Functional | Cutoff (eV) | Cell | Å³/atom | k-points | Energy (eV) | Pressure (GPa) | Largest force (eV/Å) |
| --- | --- | --- | --- | --- | --- | --- | --- | --- |
| VASP | r2scan+rvv10 (charge -2) | 600 | Sn15B16O8F64 | 12.771 | 1 | −985.93821 | 2.402 | 0.2944 |
| VASP | r2scan+rvv10 (charge -2) | 600 | Sn15B16O8F64 | 12.771 | 1 | −985.99395 | 2.002 | 0.0656 |
| VASP | r2scan+rvv10 (charge -2) | 600 | Sn15B16O8F64 | 12.771 | 1 | −985.93784 | 2.515 | 0.3179 |
| VASP | r2scan+rvv10 (charge -2) | 600 | Sn15B16O8F64 | 12.771 | 1 | −986.00512 | 2.121 | 0.0720 |
| VASP | r2scan+rvv10 (charge -2) | 600 | Sn15B16O8F64 | 12.771 | 1 | −985.80892 | 2.408 | 0.2312 |
| VASP | r2scan+rvv10 (charge -2) | 600 | Sn15B16O8F64 | 12.771 | 1 | −985.86644 | 1.988 | 0.0820 |
| VASP | r2scan+rvv10 (charge -2) | 600 | Sn15B16O8F64 | 12.771 | 1 | −985.81449 | 2.546 | 0.2234 |
| VASP | r2scan+rvv10 (charge -2) | 600 | Sn15B16O8F64 | 12.771 | 1 | −985.88118 | 2.067 | 0.0913 |
| VASP | r2scan+rvv10 (charge -2) | 600 | Sn15B16O8F64 | 12.771 | 1 | −984.63681 | 3.070 | 0.4356 |
| VASP | r2scan+rvv10 (charge -2) | 600 | Sn15B16O8F64 | 12.771 | 1 | −984.71607 | 2.774 | 0.2770 |
| VASP | r2scan+rvv10 (charge -2) | 600 | Sn15B16O8F64 | 12.771 | 1 | −984.73683 | 2.764 | 0.0348 |
| VASP | r2scan+rvv10 (charge -2) | 600 | Sn15B16O8F64 | 12.771 | 1 | −984.66402 | 2.904 | 0.3100 |
| VASP | r2scan+rvv10 (charge -2) | 600 | Sn15B16O8F64 | 12.771 | 1 | −984.74174 | 2.547 | 0.1344 |
| VASP | r2scan+rvv10 (charge -2) | 600 | Sn15B16O8F64 | 12.771 | 1 | −984.92572 | 2.327 | 0.3097 |
| VASP | r2scan+rvv10 (charge -2) | 600 | Sn15B16O8F64 | 12.771 | 1 | −985.00129 | 2.062 | 0.1117 |
| VASP | r2scan+rvv10 (charge -2) | 600 | Sn15B16O8F64 | 12.771 | 1 | −984.93607 | 2.346 | 0.2459 |
| VASP | r2scan+rvv10 (charge -2) | 600 | Sn15B16O8F64 | 12.771 | 1 | −985.00706 | 2.068 | 0.0684 |
| VASP | r2scan+rvv10 (charge -2) | 600 | Sn15B16O8F64 | 12.771 | 1 | −984.13976 | 3.324 | 0.3373 |
| VASP | r2scan+rvv10 (charge -2) | 600 | Sn15B16O8F64 | 12.771 | 1 | −984.24066 | 2.765 | 0.1924 |
